# Local structure and the atoms' vibrations: Yb2Os3S8O24, polymorph S8

The nominal charges in Yb2Os3S8O24 are Yb +2, Os +4, S +4 and O -2.

Local structure and the atoms' vibrations of polymorph S8: near contacts, from the learned potential's harmonic phonons
| Pair | Contacts in the primitive cell | Mean length (Å) | Static variance (Å²) | Thermal σ² at 20 K (Å²) | At 300 K | Range of lengths (Å) | Range of σ² at 300 K |
| --- | --- | --- | --- | --- | --- | --- | --- |
| S–O | 23 | 1.472 | 0.0004 | 0.0014 | 0.0015 | 1.427 to 1.513 | 0.0012 to 0.0017 |
| Yb–O | 14 | 2.286 | 0.0113 | 0.0030 | 0.0061 | 2.137 to 2.482 | 0.0035 to 0.0100 |
| Os–O | 12 | 2.051 | 0.0095 | 0.0021 | 0.0033 | 1.854 to 2.203 | 0.0021 to 0.0055 |
| Os–S | 5 | 2.197 | 0.0029 | 0.0015 | 0.0023 | 2.130 to 2.288 | 0.0019 to 0.0026 |

The atoms' vibrations in S8, where β is the reduced partition function ratio for a nominal isotope one unit heavier than the element's mean mass
| Element | Kinetic energy at 300 K (meV) | Mean force constant (N/m) | 1000 ln β per mass unit at 300 K | At 600 K |
| --- | --- | --- | --- | --- |
| O | 61.99 | 380 | 52.82 | 15.71 |
| S | 67.14 | 965 | 33.18 | 10.11 |
| Yb | 40.47 | 242 | 0.38 | 0.10 |
| Os | 41.68 | 465 | 0.59 | 0.15 |

Limits and warnings
The motion is harmonic, so the peaks are symmetric. These values have no error bar of their own.
The potential has no spins, so magnetic order, its heat capacity and its coupling to the lattice are left out.
No separate long-range electric term is added to the phonons, so the splitting of longitudinal from transverse optical modes is missing at Γ and rough near it.

Wall time and hardware
The phonons, the pair distributions and the neutron spectra together, in the learned potential, for S8 (37 atoms in the cell): 65 s on one H100 and 20 CPU cores, both shared with up to five other calculations.
